# The melt: density, structure, diffusion and viscosity: Np4P3Cl7, polymorph S21

The nominal charges in Np4P3Cl7 are Np +4, P -3 and Cl -1.

Molten Np4P3Cl7 at zero pressure in the learned potential PET-OMat (126 atoms, classical nuclei, 10 ps for the density and 25 ps for the rest); ± is from blocks of the runs, and the density's is doubled for their correlation; the potential learned PBE and PBE+U, without spin–orbit coupling
T (K)  density (g/cm³)  viscosity (mPa s)
1200   4.163 ± 0.029    2.29 ± 0.50
1370   3.618 ± 0.071    2.23 ± 0.84
1540   3.473 ± 0.107    0.77 ± 0.13

Each run's volume; one that boiled, drifted steadily by over 6%, or is hotter than one that swelled is left out of the other blocks
T (K)  over the crystal's at rest  drift in the run (%)  kept
1200   1.25 ± 0.01                 -0.7                  yes
1370   1.44 ± 0.03                 2.8                   yes
1540   1.50 ± 0.05                 4.1                   yes

Straight lines from 1200 to 1540 K, against the temperatures found
volume expansion (10⁻⁶/K)  550 ± 188
heat capacity (k/atom)     5.08 ± 0.80

Diffusion in the melt (10⁻⁵ cm²/s), not corrected for the small box, which lowers it; ± is from resampling the atoms
element  1200 K       1370 K       1540 K
P        1.27 ± 0.12  1.71 ± 0.28  3.71 ± 0.47
Cl       3.88 ± 0.41  5.05 ± 0.48  9.45 ± 0.80
Np       1.99 ± 0.30  1.91 ± 0.23  4.52 ± 0.45

First neighbours in the melt at 1200 K, to the nearest bin of 0.05 Å, for pairs with a first shell or a smoothed g(r) of 1.5 or more; a shell is doubtful if g(r) has an earlier minimum, if it ends within 0.3 Å of the range gathered, or if a hotter run lacks it or has its peak over 0.2 Å away
pair   peak (Å)  its g  counted to (Å)  second round the first  first round the second  shell
P–P    2.12      8.9    2.80            1.15                    1.15                    doubtful
P–Cl   3.68      1.6    4.65            4.52                    1.94                    doubtful
P–Np   2.73      9.0    3.90            4.27                    3.20                    clear
Cl–Cl  3.48      2.0                                                                    not counted: its tallest peak, with no clear end
Cl–Np  2.78      5.4    4.15            2.36                    4.13                    clear
Np–Np  4.08      2.7                                                                    not counted: its tallest peak, with no clear end

Bonds between elements that were given negative nominal charges; the crystal has some too, so those needn't be its real valences
T (K)            pair  within (Å)  in the box
crystal at rest  P–P   2.45        18.0
1200             P–P   2.45        12.7
1370             P–P   2.45        12.4
1540             P–P   2.45        12.0

Wall time and hardware
Molecular dynamics (the melt) in PET-OMat, 126 atoms, 46239 configurations: 5309 s on 16 CPU cores
